# Powder patterns and thermal motion: Na5SbO, polymorph S4

DFT here is VASP in r²SCAN+rVV10.

The nominal charges in Na5SbO are Na +1, Sb -3 and O -2.

Conventional cell of polymorph S4 at 300 K, from DFT's static cell and the learned potential's expansion by zero-point and thermal motion together
| Space group | a (Å) | b | c | α (°) | β | γ |
| --- | --- | --- | --- | --- | --- | --- |
| P1 | 5.984 | 6.365 | 16.102 | 90.0 | 89.2 | 90.0 |

Its highest X-ray peaks from 2θ = 3.1° to 70°, simulated for a wavelength of 1.5406 Å and lines 0.12° wide, each given by the reflection that adds the most at its top, and how far the learned potential's own cell would shift that
| h k l | d (Å) | 2θ (°) | Peak's height (highest = 100) | Shift in 2θ (°) |
| --- | --- | --- | --- | --- |
| 1 1 −1 | 4.198 | 21.15 | 100 | −0.03 |
| 0 1 3 | 4.104 | 21.64 | 92 | −0.12 |
| 0 0 6 | 2.683 | 33.36 | 57 | −0.26 |
| 1 −2 2 | 2.658 | 33.70 | 79 | −0.07 |
| 1 2 −2 | 2.648 | 33.83 | 55 | −0.10 |
| 0 2 4 | 2.497 | 35.94 | 49 | −0.16 |

Mean square displacements in S4 at 300 K, in the learned potential (Å²)
| O | Na | Sb |
| --- | --- | --- |
| 0.0125 | 0.0237 | 0.0131 |

Limits and warnings
Texture, absorption, anomalous scattering and diffuse scattering are left out.
In S4 45% of the rms force at 600 K isn't harmonic, so its values at that temperature and above are rough.
No separate long-range electric term is added to the phonons, so the splitting of longitudinal from transverse optical modes is missing at Γ and rough near it.
